# A pull to the peak of the stress for F1-1: Ba12Zr2Ti2Si3Ge3Pb2O36

Its self-consistent runs, the preliminary ones and those for corrections included. Energies and band edges depend on the cutoff and k-points, and different programs and functionals share no zero. A gap that is reported also takes in k-points off these meshes
| Program | Functional | Cutoff (eV) | Cell | Å³/atom | k-points | Energy (eV) | Band edges on its mesh (eV) | Pressure (GPa) | Largest force (eV/Å) |
| --- | --- | --- | --- | --- | --- | --- | --- | --- | --- |
| Our DFT code | r2scan+rvv10 | 500 | Ba12Pb2Zr2Ti2Ge3Si3O36 | 14.357 | 10 | −144137.15559 | 8.4543 11.1755 | 0.004 | 0.0087 |
| Our DFT code | r2scan+rvv10 | 500 | Ba12Pb2Zr2Ti2Ge3Si3O36 | 14.357 | 36 | −144137.15579 | 8.4524 11.1755 | 0.004 | 0.0087 |
| Our DFT code | r2scan+rvv10 | 500 | Ba12Pb2Zr2Ti2Ge3Si3O36 | 14.419 | 14 | −144137.10868 | 8.4135 11.0919 | −0.538 | 0.0019 |
| Our DFT code | r2scan+rvv10 | 500 | Ba12Pb2Zr2Ti2Ge3Si3O36 | 14.564 | 14 | −144137.06992 | 8.2738 10.8760 | −1.393 | 0.0022 |
| Our DFT code | r2scan+rvv10 | 500 | Ba12Pb2Zr2Ti2Ge3Si3O36 | 14.564 | 14 | −144137.06860 | 8.2652 10.8839 | −1.368 | 0.0017 |
| Our DFT code | r2scan+rvv10 | 500 | Ba12Pb2Zr2Ti2Ge3Si3O36 | 14.419 | 14 | −144137.08265 | 8.4290 11.0949 | −0.521 | 0.0004 |
| Our DFT code | r2scan+rvv10 | 500 | Ba12Pb2Zr2Ti2Ge3Si3O36 | 14.419 | 14 | −144137.07748 | 8.4059 11.0863 | −0.502 | 0.0014 |
| Our DFT code | r2scan+rvv10 | 500 | Ba12Pb2Zr2Ti2Ge3Si3O36 | 14.419 | 14 | −144137.07952 | 8.4005 11.0730 | −0.560 | 0.0010 |
| Our DFT code | r2scan+rvv10 | 500 | Ba12Pb2Zr2Ti2Ge3Si3O36 | 14.426 | 14 | −144137.10897 | 8.4078 11.0822 | −0.578 | 0.0012 |
| Our DFT code | r2scan+rvv10 | 500 | Ba12Pb2Zr2Ti2Ge3Si3O36 | 14.627 | 14 | −144136.46426 | 8.2578 10.7755 | −1.987 | 0.0007 |
| Our DFT code | r2scan+rvv10 | 500 | Ba12Pb2Zr2Ti2Ge3Si3O36 | 14.640 | 14 | −144136.46491 | 8.2455 10.7564 | −2.064 | 0.0011 |
| Our DFT code | r2scan+rvv10 | 500 | Ba12Pb2Zr2Ti2Ge3Si3O36 | 14.908 | 14 | −144134.66126 | 8.0210 10.3050 | −3.424 | 0.0081 |
| Our DFT code | r2scan+rvv10 | 500 | Ba12Pb2Zr2Ti2Ge3Si3O36 | 14.944 | 14 | −144134.66776 | 7.9847 10.2490 | −3.610 | 0.0082 |
| Our DFT code | r2scan+rvv10 | 500 | Ba12Pb2Zr2Ti2Ge3Si3O36 | 15.230 | 14 | −144132.26277 | 7.7112 9.8895 | −2.554 | 0.0065 |
| Our DFT code | r2scan+rvv10 | 500 | Ba12Pb2Zr2Ti2Ge3Si3O36 | 15.382 | 14 | −144132.37633 | 7.5825 9.7978 | −2.726 | 0.0036 |
| Our DFT code | r2scan+rvv10 | 500 | Ba12Pb2Zr2Ti2Ge3Si3O36 | 15.484 | 14 | −144132.41594 | 7.4897 9.7478 | −2.766 | 0.0092 |
| Our DFT code | r2scan+rvv10 | 500 | Ba12Pb2Zr2Ti2Ge3Si3O36 | 15.486 | 14 | −144132.42036 | 7.4867 9.7486 | −2.726 | 0.0075 |
| Our DFT code | r2scan+rvv10 | 500 | Ba12Pb2Zr2Ti2Ge3Si3O36 | 15.477 | 14 | −144132.42260 | 7.4936 9.7596 | −2.653 | 0.0066 |
| Our DFT code | r2scan+rvv10 | 500 | Ba12Pb2Zr2Ti2Ge3Si3O36 | 14.794 | 14 | −144135.68239 | 8.1157 10.5030 | −2.926 | 0.0052 |
| Our DFT code | r2scan+rvv10 | 500 | Ba12Pb2Zr2Ti2Ge3Si3O36 | 15.089 | 14 | −144133.46661 | 7.8521 10.0322 | −3.973 | 0.0105 |
| Our DFT code | r2scan+rvv10 | 500 | Ba12Pb2Zr2Ti2Ge3Si3O36 | 15.111 | 14 | −144133.46861 | 7.8340 10.0053 | −4.038 | 0.0111 |
| Our DFT code | r2scan+rvv10 | 500 | Ba12Pb2Zr2Ti2Ge3Si3O36 | 15.028 | 14 | −144134.08627 | 7.9103 10.1174 | −3.922 | 0.0034 |
| Our DFT code | r2scan+rvv10 | 500 | Ba12Pb2Zr2Ti2Ge3Si3O36 | 15.193 | 14 | −144132.85123 | 7.7534 9.9134 | −3.586 | 0.0055 |
| Our DFT code | r2scan+rvv10 | 500 | Ba12Pb2Zr2Ti2Ge3Si3O36 | 15.277 | 14 | −144132.87747 | 7.6822 9.8749 | −3.508 | 0.0047 |
| Our DFT code | r2scan+rvv10 | 500 | Ba12Pb2Zr2Ti2Ge3Si3O36 | 15.307 | 14 | −144132.88470 | 7.6589 9.8598 | −3.495 | 0.0098 |
| Our DFT code | r2scan+rvv10 | 500 | Ba12Pb2Zr2Ti2Ge3Si3O36 | 15.307 | 14 | −144132.88664 | 7.6625 9.8673 | −3.445 | 0.0081 |
